# Molecular dynamics: survival, melting and thermal motion: Fr5Hg, polymorph S6

Fr5Hg is treated as an alloy, with no charges.

Heating polymorph S6 at 20 K/ps and zero pressure in the learned potential PET-MAD (144 atoms, classical nuclei, and no surface, so a crystal superheats); ± is the standard error over runs, or half the step between readings if larger; sliding layers or chains would also count as lost order and as flow; the potential learned r²SCAN, without spin–orbit coupling
run   mean order stays under 0.25 (K)  all atoms flow (K)  run ended (K)
1     518                              557                 876, flowing
2     557                              518                 836, flowing
3     518                              597                 876, flowing
mean  531 ± 20                         557 ± 23

The volume at rest (Å³/atom), from which all these runs begin
in the potential                 107.64
in r²SCAN+rVV10, for comparison  92.33

The melt less the crystal, both at 520 K; ± is from five blocks of 4 ps in all, doubled for their correlation, and leaves out slower swings of the melt, which may not have settled in so short a run
enthalpy, the heat of melting (meV/atom)  32 ± 6
change of volume (Å³/atom)                16.32 ± 1.52

A slab of the crystal beside its melt, which began as a third of the box, 20 ps at each temperature after 2 ps of settling; the rise is between the run's first and last 3 ps, so it misses what melted sooner and can be small where the slab has gone; ± is from the enthalpy's scatter, allowing for its correlation; only growth shows that a run is below the melting point, since a slab can stand this long above it
T (K)  enthalpy's rise (% of the heat of melting)  slab's atoms still in place, steadiest element (%)  melt on the lattice (%)
250    0 ± 4                                       25                                                  2 to 2
300    3 ± 6                                       25                                                  3 to 1
350    -9 ± 9                                      5                                                   3 to 1
400    0 ± 9                                       5                                                   3 to 1
450    36 ± 11                                     1                                                   0 to 0
500    21 ± 9                                      2                                                   1 to 1
550    39 ± 10                                     5                                                   1 to 2
600    63 ± 11                                     6                                                   0 to 1
650    28 ± 8                                      2                                                   2 to 0

Fixed temperatures, 25 ps each; ± is from five blocks, taken 1.5 times for their correlation; the enthalpy is from the crystal at rest; order is 1 at rest, and falls to 0 in a liquid but also where whole layers slide or groups turn; moves are over the last 20 ps, after settling; relaxed is the last frame at 0 K against the start
T set (K)  found (K)  enthalpy (meV/atom)  V (Å³/atom)      mean order  elements' order  atoms beyond 2 Å, 6 Å (%)  relaxed (meV/atom)
100        101        27.1 ± 0.9           107.128 ± 0.209  0.95        0.95 to 0.95     0, 0                       -2.7
200        196        62.4 ± 1.1           109.799 ± 0.394  0.35        0.27 to 0.74     16, 0                      5.4
300        308        97.6 ± 2.7           110.704 ± 0.448  0.38        0.30 to 0.77     53, 0                      19.3

Straight lines through the runs set at 100 and 200 K, against the temperatures found; within that range Fr's order falls from 0.95 to 0.27 and the frame from 200 K relaxes to 8.1 meV per atom above that from 100 K
volume expansion (10⁻⁶/K)  259 ± 43
heat capacity (k/atom)     4.31 ± 0.17

In polymorph S6 the volume had not settled at fixed temperature: over the 10 ps in which it was averaged, it drifted by +1.7% at 300 K. So that run's volume and enthalpy aren't equilibrium values, which the ± doesn't cover. The crystal's shorter run for comparison with its melt may be unsettled too, which the ± of the changes in enthalpy and volume on melting don't cover.

Motion with no defects put in: the thermal factor B at 300 K, which is 8π² times an atom's variance along one direction, among those that kept to one site; and the moves from start to end of 20 ps at 300 K; D is an upper limit where under two atoms went 6 Å; at 300 K a fifth or more of every element ended over 2 Å from its start
element  B (Å²)                  atoms in B  atoms beyond 2 Å  beyond 6 Å  D (cm²/s)
Hg       under four kept a site  0           12 of 24          0           not given
Fr       under four kept a site  0           64 of 120         0           not given

In polymorph S6 the atoms' net moves are highly correlated with those of their copies in the next cell, for Fr at 200 K (0.83). So those D probably come from whole layers or chains sliding, and not from diffusion.

Wall time and hardware
Molecular dynamics (heating) in PET-MAD, 144 atoms, 41109 configurations: 6466 s on 16 CPU cores
Molecular dynamics (beside the melt) in PET-MAD, 144 to 432 atoms, 75640 configurations: 12313 s on 60 CPU cores
Molecular dynamics (fixed temperatures) in PET-MAD, 144 atoms, 25140 configurations: 5561 s on 16 CPU cores


